# A search for the voltage window for F1-1: BaTi12Zn4

Its self-consistent runs, the preliminary ones and those for corrections included. Energies and band edges depend on the cutoff and k-points, and different programs and functionals share no zero
| Program | Functional | Cutoff (eV) | Cell | Å³/atom | k-points | Energy (eV) | Pressure (GPa) | Largest force (eV/Å) |
| --- | --- | --- | --- | --- | --- | --- | --- | --- |
| VASP | r2scan+rvv10 (spin) | 500 | Ti2Zn1 | 16.122 | 18 | −38.84928 |  | 0.0972 |
| VASP | r2scan+rvv10 | 600 | Ti2Zn1 | 15.917 | 20 | −38.84591 | 0.149 | 0.0094 |
| VASP | r2scan+rvv10 (spin) | 500 | Ti2Zn1 | 15.917 | 60 | −38.82190 |  | 0.0033 |
| VASP | r2scan+rvv10 | 500 | Ti2Zn1 | 15.917 | 60 | −38.82190 |  | 0.0013 |
| VASP | r2scan+rvv10 | 600 | Ti2Zn1 | 15.917 | 212 | −38.84881 | 0.264 | 0.0120 |
| VASP | r2scan+rvv10 (spin) | 500 | Li8Ba4 | 35.404 | 6 | −141.77403 |  | 0.0383 |
| VASP | r2scan+rvv10 (spin) | 600 | Li8Ba4 | 34.249 | 8 | −141.90126 | −0.010 | 0.0080 |
| VASP | r2scan+rvv10 (spin) | 600 | Li8Ba4 | 34.612 | 8 | −141.90082 | −0.042 | 0.0105 |
| VASP | r2scan+rvv10 | 600 | Li8Ba4 | 34.249 | 21 | −141.90034 | 0.141 | 0.0279 |
| VASP | r2scan+rvv10 (spin) | 500 | Li8Ba12 | 46.800 | 4 | −360.50447 |  | 0.0982 |
| VASP | r2scan+rvv10 | 600 | Li8Ba12 | 47.418 | 6 | −360.42076 | −0.000 | 0.0052 |
| VASP | r2scan+rvv10 | 600 | Li8Ba12 | 47.418 | 12 | −360.47469 | −0.045 | 0.0066 |
| VASP | r2scan+rvv10 (spin) | 500 | Ba6Li24 | 29.518 | 4 | −261.46743 |  | 0.0190 |
| VASP | r2scan+rvv10 (spin) | 600 | Ba6Li24 | 30.460 | 4 | −261.86189 | −0.010 | 0.0165 |
| VASP | r2scan+rvv10 | 600 | Ba6Li24 | 30.460 | 12 | −261.62446 | −0.124 | 0.0269 |
| VASP | r2scan+rvv10 (spin) | 500 | Ti6Zn2 | 15.956 | 8 | −107.31849 |  | 0.0000 |
| VASP | r2scan+rvv10 (spin) | 600 | Ti6Zn2 | 15.783 | 8 | −107.41341 | 0.116 | 0.0000 |
| VASP | r2scan+rvv10 (spin) | 500 | Ti6Zn2 | 15.783 | 19 | −107.32897 |  | 0.0000 |
| VASP | r2scan+rvv10 | 500 | Ti6Zn2 | 15.783 | 19 | −107.31691 |  | 0.0000 |
| VASP | r2scan+rvv10 (spin) | 600 | Ti6Zn2 | 15.783 | 28 | −107.41185 | 0.395 | 0.0000 |
| VASP | r2scan+rvv10 (spin) | 500 | Li1Ba1 | 40.994 | 8 | −31.38037 |  | 0.0000 |
| VASP | r2scan+rvv10 (spin) | 600 | Li1Ba1 | 43.327 | 19 | −31.36570 | 0.011 | 0.0000 |
| VASP | r2scan+rvv10 | 500 | Li1Ba1 | 43.327 | 28 | −31.37312 |  | 0.0000 |
| VASP | r2scan+rvv10 (spin) | 500 | Li1Ba1 | 43.327 | 28 | −31.37312 |  | 0.0000 |
| VASP | r2scan+rvv10 (spin) | 500 | Li2Ba2 | 43.327 | 16 | −62.73035 |  | 0.0000 |
| VASP | r2scan+rvv10 (spin) | 500 | Li1Ba1 | 43.327 | 30 | −31.37050 |  | 0.0000 |
| VASP | r2scan+rvv10 (spin) | 500 | Li2Ba2 | 43.327 | 32 | −62.72883 |  | 0.0000 |
| VASP | r2scan+rvv10 (spin) | 600 | Li1Ba1 | 43.327 | 60 | −31.36872 | −0.031 | 0.0000 |
| VASP | r2scan+rvv10 (spin) | 500 | Ti5Zn3 | 15.926 | 10 | −101.57860 |  | 0.2264 |
| VASP | r2scan+rvv10 (spin) | 600 | Ti5Zn3 | 15.750 | 15 | −101.58483 | 0.192 | 0.0230 |
| VASP | r2scan+rvv10 | 500 | Ti5Zn3 | 15.750 | 40 | −101.49248 |  | 0.1242 |
| VASP | r2scan+rvv10 (spin) | 500 | Ti5Zn3 | 15.750 | 40 | −101.53055 |  | 0.0129 |
| VASP | r2scan+rvv10 (spin) | 500 | Ti10Zn6 | 15.750 | 24 | −202.98297 |  | 0.1208 |
| VASP | r2scan+rvv10 (spin) | 500 | Ti10Zn6 | 15.750 | 25 | −203.05549 |  | 0.0211 |
| VASP | r2scan+rvv10 (spin) | 500 | Ti10Zn6 | 15.750 | 33 | −203.02578 |  | 0.0699 |
| VASP | r2scan+rvv10 (spin) | 600 | Ti5Zn3 | 15.750 | 56 | −101.59831 | 0.238 | 0.0193 |
| VASP | r2scan+rvv10 (spin) | 500 | Ti3Zn2 | 15.755 | 15 | −62.71487 |  | 0.1836 |
| VASP | r2scan+rvv10 (spin) | 600 | Ti3Zn2 | 15.616 | 21 | −62.78329 | −0.012 | 0.0046 |
| VASP | r2scan+rvv10 | 500 | Ti3Zn2 | 15.616 | 40 | −62.64140 |  | 0.1014 |
| VASP | r2scan+rvv10 (spin) | 500 | Ti3Zn2 | 15.616 | 40 | −62.72401 |  | 0.0659 |
| VASP | r2scan+rvv10 (spin) | 500 | Ti6Zn4 | 15.616 | 51 | −125.27125 |  | 0.0868 |
| VASP | r2scan+rvv10 (spin) | 500 | Ti3Zn2 | 15.616 | 51 | −62.71750 |  | 0.0725 |
| VASP | r2scan+rvv10 (spin) | 500 | Ti6Zn4 | 15.616 | 28 | −125.44042 |  | 0.0472 |
| VASP | r2scan+rvv10 (spin) | 500 | Ti6Zn4 | 15.616 | 57 | −125.37012 |  | 0.0371 |
| VASP | r2scan+rvv10 (spin) | 500 | Ti3Zn2 | 15.616 | 52 | −62.71087 |  | 0.0216 |
| VASP | r2scan+rvv10 (spin) | 600 | Ti3Zn2 | 15.616 | 72 | −62.76637 | 0.011 | 0.0322 |
